# Excerpts of the DFT runs: Ti2Si3Se9O

Calculated with VASP (r²SCAN+rVV10).

The nominal charges in Ti2Si3Se9O are Ti +4, Si +4, Se -2 and O -2.

VASP, the last line of OSZICAR for every state that had DFT:
polymorph F1, state F1-1, 30 atoms: 1 F= -.40827217E+03 E0= -.40827132E+03  d E =-.170535E-02
    E0 / atoms = -408.27132 / 30 = -13.60904 eV
polymorph F2, state F2-1, 60 atoms: 1 F= -.81631942E+03 E0= -.81631852E+03  d E =-.179230E-02
    E0 / atoms = -816.31852 / 60 = -13.60531 eV
polymorph F1, state F1-9, 60 atoms: 1 F= -.81631242E+03 E0= -.81631196E+03  d E =-.920289E-03
    E0 / atoms = -816.31196 / 60 = -13.60520 eV
polymorph S4, state S4, 45 atoms: 1 F= -.61221255E+03 E0= -.61221255E+03  d E =-.187322E-13
    E0 / atoms = -612.21255 / 45 = -13.60472 eV
polymorph S2, state S2, 45 atoms: 1 F= -.61219446E+03 E0= -.61219446E+03  d E =-.478062E-08
    E0 / atoms = -612.19446 / 45 = -13.60432 eV
polymorph S7, state S7, 30 atoms: 1 F= -.40810555E+03 E0= -.40810555E+03  d E =-.848512E-14
    E0 / atoms = -408.10555 / 30 = -13.60352 eV
polymorph F2-5, state F2-5, 60 atoms: 1 F= -.81620852E+03 E0= -.81620015E+03  d E =-.167214E-01
    E0 / atoms = -816.20015 / 60 = -13.60334 eV
polymorph F2, state F2-3, 60 atoms: 1 F= -.81619792E+03 E0= -.81619790E+03  d E =-.574956E-04
    E0 / atoms = -816.19790 / 60 = -13.60330 eV
polymorph F3, state F3-1, 15 atoms: 1 F= -.20404376E+03 E0= -.20404376E+03  d E =-.171232E-17
    E0 / atoms = -204.04376 / 15 = -13.60292 eV
polymorph S13, state S13, 45 atoms: 1 F= -.61208536E+03 E0= -.61208453E+03  d E =-.167382E-02
    E0 / atoms = -612.08453 / 45 = -13.60188 eV
polymorph S20, state S20, 45 atoms: 1 F= -.61205713E+03 E0= -.61205645E+03  d E =-.135606E-02
    E0 / atoms = -612.05645 / 45 = -13.60125 eV
polymorph S11, state S11, 45 atoms: 1 F= -.61205174E+03 E0= -.61205174E+03  d E =-.612348E-08
    E0 / atoms = -612.05174 / 45 = -13.60115 eV
polymorph F2, state F2-18, 60 atoms: 1 F= -.81599020E+03 E0= -.81598856E+03  d E =-.328704E-02
    E0 / atoms = -815.98856 / 60 = -13.59981 eV
polymorph F2, state F2-68, 60 atoms: 1 F= -.81573947E+03 E0= -.81573782E+03  d E =-.329593E-02
    E0 / atoms = -815.73782 / 60 = -13.59563 eV
polymorph S107, state S107, 30 atoms: 1 F= -.40783339E+03 E0= -.40783279E+03  d E =-.119793E-02
    E0 / atoms = -407.83279 / 30 = -13.59443 eV
polymorph S679, state S679, 45 atoms: 1 F= -.61091880E+03 E0= -.61091719E+03  d E =-.322001E-02  mag=     1.9997
    E0 / atoms = -610.91719 / 45 = -13.57594 eV
polymorph F1, state F1-SQS, 60 atoms: 1 F= -.81009302E+03 E0= -.81008024E+03  d E =-.255744E-01
    E0 / atoms = -810.08024 / 60 = -13.50134 eV
The same for the competing phases that are in no reaction up to 1200 K:
Se2Si (a lone molecule), 3 atoms: 1 F= -.35734031E+02 E0= -.35734031E+02  d E =-.129153E-19
    E0 / atoms = -35.73403 / 3 = -11.91134 eV

VASP's OSZICAR for state F1-1:
       N       E                     dE             d eps       ncg     rms          rms(c)
DAV:   1    -0.414292149174E+03   -0.41429E+03   -0.11241E+01  6440   0.382E+01    0.127E+01
DAV:   2    -0.610978201593E+03   -0.19669E+03   -0.29336E+02  6968   0.936E+01    0.673E+01
DAV:   3    -0.412763303525E+03    0.19821E+03   -0.79884E+01  6832   0.123E+02    0.148E+01
DAV:   4    -0.411171632620E+03    0.15917E+01   -0.18174E+01  7024   0.231E+01    0.103E+01
DAV:   5    -0.410784498419E+03    0.38713E+00   -0.22794E+00  7304   0.829E+00    0.928E+00
DAV:   6    -0.409435743289E+03    0.13488E+01   -0.14571E+00  7392   0.695E+00    0.679E+00
DAV:   7    -0.408498768115E+03    0.93698E+00   -0.26879E+00  7408   0.985E+00    0.263E+00
DAV:   8    -0.408563412621E+03   -0.64645E-01   -0.65184E-01  7056   0.637E+00    0.247E+00
DAV:   9    -0.408416818893E+03    0.14659E+00   -0.13318E-01  7352   0.322E+00    0.154E+00
DAV:  10    -0.408379963386E+03    0.36856E-01   -0.11472E-01  7056   0.197E+00    0.115E+00
DAV:  11    -0.408345295200E+03    0.34668E-01   -0.45232E-02  7416   0.162E+00    0.580E-01
DAV:  12    -0.408329115852E+03    0.16179E-01   -0.11725E-02  7288   0.138E+00    0.579E-01
DAV:  13    -0.408314298758E+03    0.14817E-01   -0.12289E-02  7208   0.755E-01    0.394E-01
DAV:  14    -0.408300815646E+03    0.13483E-01   -0.54599E-03  7520   0.818E-01    0.234E-01
DAV:  15    -0.408291617347E+03    0.91983E-02   -0.56404E-03  7424   0.715E-01    0.220E-01
DAV:  16    -0.408285127451E+03    0.64899E-02   -0.58596E-03  7416   0.532E-01    0.172E-01
DAV:  17    -0.408280244175E+03    0.48833E-02   -0.28790E-03  7376   0.454E-01    0.135E-01
DAV:  18    -0.408274893778E+03    0.53504E-02   -0.20177E-03  7400   0.572E-01    0.965E-02
DAV:  19    -0.408272062067E+03    0.28317E-02   -0.40507E-03  7104   0.514E-01    0.659E-02
DAV:  20    -0.408272126911E+03   -0.64845E-04   -0.52749E-03  6216   0.235E-01    0.810E-02
DAV:  21    -0.408272178185E+03   -0.51274E-04   -0.55467E-04  6584   0.115E-01    0.928E-02
DAV:  22    -0.408272173684E+03    0.45014E-05   -0.13283E-05  3832   0.873E-02
   1 F= -.40827217E+03 E0= -.40827132E+03  d E =-.170535E-02

VASP's OUTCAR for state F1-1, positions and forces, with the atoms in the order O O Si Si Si Si Si Si Ti Ti Ti Ti Se Se Se Se Se Se Se Se Se Se Se Se Se Se Se Se Se Se:
 POSITION                                       TOTAL-FORCE (eV/Angst)
 -----------------------------------------------------------------------------------
     -0.98926      0.00000    -10.77387         0.015570     -0.000000     -0.001356
     -1.77329      0.00000     -8.29560        -0.004776      0.000000      0.000935
     -3.66356      0.00000    -14.84882         0.025712     -0.000000      0.018721
     -2.41886      0.00000    -11.54810         0.018979     -0.000000      0.009063
     -7.55163      1.78259     -9.22747        -0.019614      0.000000      0.001724
     -2.31442      0.00000     -6.73228         0.021489     -0.000000     -0.005010
     -6.59293      0.00000    -26.34247         0.031593     -0.000000      0.010199
     -4.35986      0.00000    -23.34252        -0.015257      0.000000      0.003483
     -1.08894      0.00000     -3.04941         0.023305     -0.000000     -0.000950
     -6.47773      0.00000     -0.62927        -0.008262     -0.000000      0.045654
     -6.71024      0.00000    -19.97671         0.031504     -0.000000      0.004380
     -5.09942      1.78259    -17.47211         0.002404     -0.000000      0.046115
     -5.11476      1.78259    -14.47958        -0.034278      0.000000      0.019689
     -1.71368      0.00000    -13.72816         0.007033     -0.000000      0.004186
     -3.73676     -1.78259    -10.96213        -0.018287      0.000000      0.007309
     -6.17235      0.00000     -8.86013         0.006166     -0.000000      0.016845
     -3.75620     -1.78259     -6.49932        -0.015629     -0.000000      0.012227
     -0.44804      0.00000     -5.48159         0.005256     -0.000000      0.007959
     -2.72580     -1.78259     -3.10551        -0.019516      0.000000     -0.005248
     -6.14404      0.00000     -2.94598        -0.013573      0.000000     -0.046813
     -1.07739      0.00000     -0.36515        -0.024055      0.000000     -0.013622
     -4.56749     -1.78259     -0.23897         0.023827      0.000000     -0.027516
     -7.97239      1.78259    -25.79501        -0.039961      0.000000      0.002462
     -4.46910      0.00000    -25.63886         0.018043      0.000000     -0.014319
     -6.41936     -0.00000    -22.47688        -0.023048      0.000000     -0.010877
     -2.98508      1.78259    -22.81081         0.033824     -0.000000      0.006404
     -1.26186      0.00000    -20.01462        -0.029915      0.000000     -0.010546
     -4.72055      1.78259    -19.78742         0.002380      0.000000     -0.037230
     -6.81372      0.00000    -17.28179        -0.021854      0.000000     -0.007769
     -3.15905      0.00000    -17.04180         0.020940      0.000000     -0.036097
 -----------------------------------------------------------------------------------
    total drift:                                0.000717     -0.000062      0.015968
